# Excerpts of the DFT runs: LiGaPdI4

Calculated with VASP (r²SCAN+rVV10).

The nominal charges in LiGaPdI4 are Li +1, Ga +1, Pd +2 and I -1.

VASP, the last line of OSZICAR for every state that had DFT:
polymorph S1, state S1, 28 atoms: 1 F= -.55323091E+03 E0= -.55323091E+03  d E =-.124512E-34
    E0 / atoms = -553.23091 / 28 = -19.75825 eV
polymorph F2-1, state F2-1, 56 atoms: 1 F= -.11062387E+04 E0= -.11062387E+04  d E =-.387613E-13
    E0 / atoms = -1106.23870 / 56 = -19.75426 eV
polymorph F3, state F3-1, 28 atoms: 1 F= -.55308648E+03 E0= -.55308648E+03  d E =-.689637E-91
    E0 / atoms = -553.08648 / 28 = -19.75309 eV
polymorph S41, state S41, 14 atoms: 1 F= -.27653829E+03 E0= -.27653829E+03  d E =-.622802E-45
    E0 / atoms = -276.53829 / 14 = -19.75274 eV
polymorph S77, state S77, 14 atoms: 1 F= -.27653020E+03 E0= -.27653020E+03  d E =-.132763E-19
    E0 / atoms = -276.53020 / 14 = -19.75216 eV
polymorph F2, state F2-2, 56 atoms: 1 F= -.11060078E+04 E0= -.11060078E+04  d E =-.153086E-17
    E0 / atoms = -1106.00780 / 56 = -19.75014 eV
polymorph S258, state S258, 14 atoms: 1 F= -.27647182E+03 E0= -.27647182E+03  d E =-.384283E-20
    E0 / atoms = -276.47182 / 14 = -19.74799 eV
polymorph S250, state S250, 28 atoms: 1 F= -.55286892E+03 E0= -.55286892E+03  d E =-.291255E-28
    E0 / atoms = -552.86892 / 28 = -19.74532 eV
polymorph S16, state S16, 14 atoms: 1 F= -.27643313E+03 E0= -.27643313E+03  d E =-.513224E-11
    E0 / atoms = -276.43313 / 14 = -19.74522 eV
polymorph S297, state S297, 14 atoms: 1 F= -.27643048E+03 E0= -.27643048E+03  d E =-.574584E-29
    E0 / atoms = -276.43048 / 14 = -19.74503 eV
polymorph S306, state S306, 14 atoms: 1 F= -.27641808E+03 E0= -.27641808E+03  d E =-.232398E-49
    E0 / atoms = -276.41808 / 14 = -19.74415 eV
polymorph S251, state S251, 28 atoms: 1 F= -.55276610E+03 E0= -.55276610E+03  d E =-.154789E-90
    E0 / atoms = -552.76610 / 28 = -19.74165 eV
polymorph S589, state S589, 14 atoms: 1 F= -.27634453E+03 E0= -.27634453E+03  d E =-.448498E-15
    E0 / atoms = -276.34453 / 14 = -19.73890 eV
polymorph S622, state S622, 28 atoms: 1 F= -.55265807E+03 E0= -.55265807E+03  d E =-.552592E-21
    E0 / atoms = -552.65807 / 28 = -19.73779 eV
polymorph S1, state F1-SQS, 56 atoms: 1 F= -.11024153E+04 E0= -.11024049E+04  d E =-.208950E-01  mag=     0.2057
    E0 / atoms = -1102.40490 / 56 = -19.68580 eV
The same for the competing phases that are in no reaction up to 1200 K:
ILi (a lone molecule), 2 atoms: 1 F= -.29176701E+02 E0= -.29176701E+02  d E =-.120918E-19
    E0 / atoms = -29.17670 / 2 = -14.58835 eV

VASP's OSZICAR for state S1:
       N       E                     dE             d eps       ncg     rms          rms(c)
DAV:   1    -0.553372908547E+03   -0.55337E+03   -0.72761E+00  2535   0.136E+01    0.612E+00
DAV:   2    -0.553216047865E+03    0.15686E+00   -0.10227E+00  3330   0.111E+01    0.517E+00
DAV:   3    -0.553224229515E+03   -0.81816E-02   -0.27440E-01  3090   0.302E+00    0.401E+00
DAV:   4    -0.553231119347E+03   -0.68898E-02   -0.80952E-02  3645   0.105E+00    0.391E+00
DAV:   5    -0.553232511649E+03   -0.13923E-02   -0.90227E-03  3540   0.338E-01    0.367E+00
DAV:   6    -0.553234882239E+03   -0.23706E-02   -0.35461E-02  3600   0.103E+00    0.195E+00
DAV:   7    -0.553231106788E+03    0.37755E-02   -0.60503E-03  3090   0.692E-01    0.591E-01
DAV:   8    -0.553231192370E+03   -0.85582E-04   -0.28540E-03  3480   0.152E-01    0.518E-01
DAV:   9    -0.553231271082E+03   -0.78712E-04   -0.30025E-04  2880   0.497E-02    0.591E-01
DAV:  10    -0.553231306508E+03   -0.35426E-04   -0.81851E-05  3000   0.316E-02    0.687E-01
DAV:  11    -0.553231327035E+03   -0.20527E-04   -0.13203E-05  1935   0.127E-02    0.707E-01
DAV:  12    -0.553231378412E+03   -0.51377E-04   -0.15021E-05  1860   0.328E-02    0.741E-01
DAV:  13    -0.553230909448E+03    0.46896E-03   -0.23709E-04  3090   0.107E-01    0.317E-01
DAV:  14    -0.553230907072E+03    0.23765E-05   -0.34521E-05  2295   0.256E-02
   1 F= -.55323091E+03 E0= -.55323091E+03  d E =-.124512E-34

VASP's OUTCAR for state S1, positions and forces, with the atoms in the order Li Li Li Li Ga Ga Ga Ga Pd Pd Pd Pd I I I I I I I I I I I I I I I I:
 POSITION                                       TOTAL-FORCE (eV/Angst)
 -----------------------------------------------------------------------------------
      4.23337      6.51437      6.00834         0.000000      0.037359     -0.000000
      6.51437      4.23337      9.01250         0.037359     -0.000000     -0.000000
      1.95236      4.23337      3.00417        -0.037359      0.000000     -0.000000
      4.23337      1.95236      0.00000         0.000000     -0.037359     -0.000000
      2.25070      0.00000      3.00417         0.013819      0.000000     -0.000000
      6.21604      0.00000      9.01250        -0.013819     -0.000000     -0.000000
      0.00000      2.25070      0.00000         0.000000      0.013819     -0.000000
      0.00000      6.21604      6.00834         0.000000     -0.013819     -0.000000
      8.19192      0.27481     10.51459        -0.034971      0.034971     -0.000000
      8.19192      8.19192      7.51042        -0.034971     -0.034971     -0.000000
      0.27481      0.27481      1.50208         0.034971      0.034971     -0.000000
      0.27481      8.19192      4.50625         0.034971     -0.034971     -0.000000
      2.02232      4.53142      5.99633         0.004356      0.006571      0.006469
      6.44442      3.93531     12.00466        -0.004356     -0.006571      0.006469
      3.93531      2.02232      2.99216        -0.006571      0.004356      0.006469
      4.53142      6.44442      9.00050         0.006571     -0.004356      0.006469
      2.28896      0.30567      6.18438         0.007413      0.019977     -0.006632
      0.30567      6.17777      9.18855         0.019977     -0.007413     -0.006632
      6.17777      8.16106      0.17604        -0.007413     -0.019977     -0.006632
      8.16106      2.28896      3.18021        -0.019977      0.007413     -0.006632
      4.53142      2.02232      9.02451         0.006571      0.004356     -0.006469
      3.93531      6.44442      3.01617        -0.006571     -0.004356     -0.006469
      6.44442      4.53142      6.02034        -0.004356      0.006571     -0.006469
      2.02232      3.93531      0.01201         0.004356     -0.006571     -0.006469
      6.17777      0.30567      5.83229        -0.007413      0.019977      0.006632
      8.16106      6.17777      2.82812        -0.019977     -0.007413      0.006632
      0.30567      2.28896      8.83646         0.019977      0.007413      0.006632
      2.28896      8.16106     11.84063         0.007413     -0.019977      0.006632
 -----------------------------------------------------------------------------------
    total drift:                               -0.000000      0.000000      0.000000
